# Inelastic neutron scattering: MgHg2B12O21, polymorph S8

The nominal charges in MgHg2B12O21 are Mg +2, Hg +2, B +3 and O -2.

Inelastic neutron scattering of polymorph S8: peaks of a powder's coherent one-phonon spectrum at 20 K, from the learned potential's phonons, averaged over Q from 2 to 10 1/Å
A peak is a bin, 1.29 meV wide, that stands over three combined standard errors above the dip between it and any higher one. The search starts after the first bin that lies wholly above 0.1 THz, and at most the ten highest are listed.
| Energy (meV) | THz | S (fm² per meV and atom) | Standard error of S over ten batches of directions |
| --- | --- | --- | --- |
| 5.8 | 1.41 | 0.1987 | ±0.0046 |
| 13.6 | 3.29 | 0.0855 | ±0.0021 |
| 17.5 | 4.23 | 0.0762 | ±0.0012 |
| 21.4 | 5.17 | 0.0776 | ±0.0013 |
| 24.0 | 5.79 | 0.0612 | ±0.0016 |
| 29.1 | 7.04 | 0.0392 | ±0.0008 |
| 33.0 | 7.98 | 0.0341 | ±0.0006 |
| 36.9 | 8.92 | 0.0292 | ±0.0011 |
| 44.7 | 10.80 | 0.0298 | ±0.0007 |
| 83.5 | 20.19 | 0.0269 | ±0.0006 |

Limits and warnings
The bars cover the sampling alone. Incoherent scattering, absorption, scattering by several phonons and the modes' widths are left out, as is which Q and E an instrument can reach.
With the force constants interpolated between the supercell's own wave vectors, S8 has imaginary modes down to 0.10i THz, which are left out of any sum that meets them. At q = (−1/18, −1/18, −1/18) in the conventional cell's reciprocal axes, interpolation gives 0.10i THz, and a supercell that holds that wave vector gives 0.27 THz. So that mode is an artefact of the interpolation.
For Hg in S8 60% of the rms force isn't harmonic at 600 K, so that element's motion is rough from there.
No separate long-range electric term is added to the phonons, so the splitting of longitudinal from transverse optical modes is missing at Γ and rough near it.
Neutrons are strongly absorbed by natural B and Hg, and that absorption is left out.

Wall time and hardware
The phonons, the pair distributions and the neutron spectra together, in the learned potential, for S8 (36 atoms in the cell): 76 s on one H100 and 20 CPU cores, both shared with up to five other calculations.
